# HSE06 under pressure for S1: Sc5Sb2H21

Its self-consistent runs, the preliminary ones and those for corrections included. Energies and band edges depend on the cutoff and k-points, and different programs and functionals share no zero. A gap that is reported also takes in k-points off these meshes
| Program | Functional | Cutoff (eV) | Cell | Å³/atom | k-points | Energy (eV) | Band edges on its mesh (eV) | Pressure (GPa) | Largest force (eV/Å) |
| --- | --- | --- | --- | --- | --- | --- | --- | --- | --- |
| Our DFT code | r2scan+rvv10 | 500 | Sc10Sb4H42 | 11.086 | 38 | −48076.37053 | 4.4506 4.7131 | −0.085 | 0.0003 |
| Our DFT code | r2scan+rvv10 | 500 | Sc10Sb4H42 | 11.198 | 38 | −48076.34049 | 4.3607 4.6243 | −0.508 | 0.0011 |
| Our DFT code | r2scan+rvv10 | 500 | Sc10Sb4H42 | 11.198 | 38 | −48076.35665 | 4.3789 4.6441 | −0.357 | 0.0007 |
| Our DFT code | r2scan+rvv10 | 500 | Sc10Sb4H42 | 11.198 | 38 | −48076.36864 | 4.3558 4.6195 | −0.145 | 0.0012 |
| Our DFT code | r2scan+rvv10 | 500 | Sc10Sb4H42 | 11.086 | 38 | −48076.37050 | 4.4527 4.7126 | −0.092 | 0.0004 |
| Our DFT code | r2scan+rvv10 | 500 | Sc10Sb4H42 | 11.086 | 38 | −48076.36997 | 4.4503 4.7133 | −0.088 | 0.0003 |
| Our DFT code | r2scan+rvv10 | 500 | Sc10Sb4H42 | 11.086 | 38 | −48076.35809 | 4.4528 4.7129 | −0.073 | 0.0006 |
| Our DFT code | r2scan+rvv10 | 500 | Sc10Sb4H42 | 10.976 | 38 | −48076.36898 | 4.5457 4.8055 | 0.023 | 0.0021 |
| Our DFT code | r2scan+rvv10 | 500 | Sc10Sb4H42 | 11.198 | 38 | −48076.36794 | 4.3573 4.6217 | −0.181 | 0.0006 |
| Our DFT code | hse06 | 500 | Sc10Sb4H42 | 11.086 | 5 | −48002.77028 | 4.3084 5.5193 |  |  |
| Our DFT code | r2scan+rvv10 | 500 | Sc10Sb4H42 | 10.976 | 21 | −48076.38842 | 4.5449 5.0734 |  |  |
| Our DFT code | r2scan+rvv10 | 500 | Sc10Sb4H42 | 11.086 | 21 | −48076.38984 | 4.4497 4.9786 |  |  |
| Our DFT code | r2scan+rvv10 | 500 | Sc10Sb4H42 | 11.198 | 21 | −48076.38707 | 4.3564 4.8849 |  |  |
| Our DFT code | hse06 | 500 | Sc10Sb4H42 | 10.976 | 5 | −48002.75488 | 4.3950 5.6110 |  |  |
| Our DFT code | hse06 | 500 | Sc10Sb4H42 | 11.086 | 5 | −48002.77901 | 4.3020 5.5163 |  |  |
| Our DFT code | hse06 | 500 | Sc10Sb4H42 | 11.198 | 5 | −48002.79841 | 4.2106 5.4225 |  |  |
